# Searches of neighbouring compositions: Na3Hg2HN6O19

DFT here is VASP in r²SCAN+rVV10. “The potential” is a learned interatomic potential.

NaHgHN4O12, as DFT relaxed it:
P1; a 5.091, b 6.954, c 7.621, α 116.5, β 93.0, γ 106.3
Na 0.876 0.157 0.002
Hg 0.234 0.800 0.359
H 0.414 0.504 0.755
N 0.770 0.571 0.903
N 0.782 0.929 0.574
N 0.063 0.445 0.496
N 0.370 0.070 0.153
O 0.370 0.199 0.083
O 0.616 0.008 0.674
O 0.861 0.725 0.864
O 0.496 0.451 0.844
O 0.028 0.979 0.656
O 0.701 0.796 0.387
O 0.306 0.564 0.597
O 0.895 0.314 0.534
O 0.527 0.956 0.119
O 0.194 0.054 0.268
O 0.988 0.466 0.342
O 0.907 0.512 0.993
Na has 8 O at 2.38–2.74 Å; Hg has 5 O at 2.22–2.54 Å; H has 1 O at 1.03 Å; N has 3 O at 1.21–1.34 Å.

The relaxation of NaHgHN4O12 on the coarser k-mesh, printed by the script:
step   energy/eV  volume/Å³  force/(eV/Å)  pressure/GPa  cycles
   1  -171.30019    231.418         0.345         0.662       9
   2  -171.30583    226.819         0.349         1.014      10
   3  -171.32801    226.298        0.1221         0.032      11
   4  -171.30718    227.462        0.3856        -0.856      10
   5  -171.33257    227.093        0.0637        -0.096      10
   6   -171.3307    227.022         0.067        -0.164      11
   7  -171.33335      226.7        0.0191        -0.105      11

VASP's OSZICAR for NaHgHN4O12, on the final 5×4×4 k-mesh:
       N       E                     dE             d eps       ncg     rms          rms(c)
DAV:   1    -0.171348331718E+03   -0.17135E+03   -0.25654E+00  8552   0.196E+01    0.178E+00
DAV:   2    -0.171332841440E+03    0.15490E-01   -0.20909E-01 11112   0.455E+00    0.947E-01
DAV:   3    -0.171333728532E+03   -0.88709E-03   -0.22627E-02 10792   0.114E+00    0.459E-01
DAV:   4    -0.171333555131E+03    0.17340E-03   -0.24669E-03 11392   0.478E-01    0.130E-01
DAV:   5    -0.171333480912E+03    0.74219E-04   -0.44561E-04  9888   0.181E-01    0.292E-02
DAV:   6    -0.171333477319E+03    0.35927E-05   -0.83366E-05 10904   0.724E-02    0.215E-02
DAV:   7    -0.171333469451E+03    0.78678E-05   -0.62403E-06  5864   0.328E-02    0.913E-03
DAV:   8    -0.171333465124E+03    0.43273E-05   -0.39892E-06  5336   0.184E-02
   1 F= -.17133347E+03 E0= -.17133347E+03  d E =-.384143E-34

NaHgHN2O7, as DFT relaxed it:
P21; a 5.223, b 7.129, c 7.681, α 90.0, β 105.5, γ 90.0
Na 2a 0.462 0.627 0.455
Hg 2a 0.477 0.886 0.992
H 2a 0.742 0.657 0.215
N 2a 0.917 0.708 0.831
N 2a 0.990 0.340 0.552
O 2a 0.550 0.640 0.148
O 2a 0.214 0.370 0.529
O 2a 0.033 0.736 0.321
O 2a 0.045 0.354 0.072
O 2a 0.685 0.643 0.776
O 2a 0.893 0.131 0.209
O 2a 0.785 0.407 0.449
Na has 7 O at 2.31–2.59 Å; Hg has 2 O at 2.09–2.10 Å; H has 1 O at 1.00 Å; N has 3 O at 1.24–1.26 Å.

The relaxation of NaHgHN2O7 on the coarser k-mesh, printed by the script:
step   energy/eV  volume/Å³  force/(eV/Å)  pressure/GPa  cycles
   1  -245.46862    278.446        0.2795         0.658       9
   2  -245.46859    272.909        0.2748         1.443      11
   3  -245.48246    275.612        0.2119        -0.323      11
   4  -245.47832    273.749         0.236        -0.322      11
   5  -245.49557     275.86         0.085          0.04      10
   6  -245.49631    275.638         0.024        -0.133      12

VASP's OSZICAR for NaHgHN2O7, on the final 5×3×3 k-mesh:
       N       E                     dE             d eps       ncg     rms          rms(c)
DAV:   1    -0.245527601742E+03   -0.24553E+03   -0.32353E+00  6855   0.171E+01    0.228E+00
DAV:   2    -0.245496285072E+03    0.31317E-01   -0.26934E-01  8970   0.463E+00    0.108E+00
DAV:   3    -0.245497552258E+03   -0.12672E-02   -0.27462E-02  8910   0.108E+00    0.550E-01
DAV:   4    -0.245497251336E+03    0.30092E-03   -0.19995E-03  8565   0.351E-01    0.169E-01
DAV:   5    -0.245497094843E+03    0.15649E-03   -0.30773E-04  8520   0.136E-01    0.470E-02
DAV:   6    -0.245497059519E+03    0.35324E-04   -0.58534E-05  8415   0.514E-02    0.135E-02
DAV:   7    -0.245497046241E+03    0.13277E-04   -0.75370E-06  5355   0.246E-02    0.610E-03
DAV:   8    -0.245497043867E+03    0.23743E-05   -0.19913E-06  3960   0.126E-02
   1 F= -.24549704E+03 E0= -.24549704E+03  d E =-.587155E-54

Na2HgHN5O15, as DFT relaxed it:
P1; a 6.318, b 6.970, c 7.243, α 108.5, β 99.2, γ 94.8
Na 0.314 0.918 0.555
Na 0.113 0.031 0.123
Hg 0.671 0.411 0.790
H 0.622 0.737 0.311
N 0.614 0.125 0.004
N 0.956 0.722 0.733
N 0.855 0.026 0.494
N 0.347 0.412 0.444
N 0.374 0.646 0.099
O 0.487 0.171 0.868
O 0.306 0.547 0.926
O 0.964 0.940 0.372
O 0.864 0.708 0.880
O 0.809 0.192 0.042
O 0.406 0.260 0.494
O 0.677 0.930 0.499
O 0.419 0.589 0.559
O 0.532 0.018 0.086
O 0.910 0.587 0.572
O 0.921 0.202 0.613
O 0.224 0.377 0.283
O 0.088 0.878 0.774
O 0.574 0.619 0.176
O 0.279 0.765 0.207
Na has 7 O at 2.31–2.71 Å; Hg has 4 O at 2.16–2.47 Å; H has 1 O at 1.04 Å; N has 3 O at 1.21–1.35 Å.

The relaxation of Na2HgHN5O15 on the coarser k-mesh, printed by the script:
step   energy/eV  volume/Å³  force/(eV/Å)  pressure/GPa  cycles
   1  -206.00267    301.212         0.363         0.538       9
   2  -206.00638    295.225        0.3664          0.93      10
   3  -206.02298     295.45        0.2884        -0.217      11
   4   -206.0211    296.489        0.2112        -0.479      11
   5  -206.03328    296.203        0.1337        -0.142      11
   6  -206.03496    294.696        0.0853          0.14      11
   7  -206.03603    295.439        0.0649        -0.064      10
   8  -206.03611    296.492        0.0798        -0.317      11
   9  -206.03795    295.567        0.0282        -0.122      11

VASP's OSZICAR for Na2HgHN5O15, on the final 4×4×4 k-mesh:
       N       E                     dE             d eps       ncg     rms          rms(c)
DAV:   1    -0.206063116927E+03   -0.20606E+03   -0.31675E+00  9225   0.198E+01    0.200E+00
DAV:   2    -0.206038250023E+03    0.24867E-01   -0.27562E-01 12420   0.550E+00    0.101E+00
DAV:   3    -0.206039523833E+03   -0.12738E-02   -0.34786E-02 12090   0.139E+00    0.539E-01
DAV:   4    -0.206038954410E+03    0.56942E-03   -0.40400E-03 12405   0.469E-01    0.143E-01
DAV:   5    -0.206038804908E+03    0.14950E-03   -0.64106E-04 11115   0.222E-01    0.465E-02
DAV:   6    -0.206038794344E+03    0.10564E-04   -0.10541E-04 11265   0.935E-02    0.367E-02
DAV:   7    -0.206038766381E+03    0.27963E-04   -0.14226E-05  6540   0.339E-02    0.958E-03
DAV:   8    -0.206038760579E+03    0.58022E-05   -0.62020E-06  6630   0.282E-02
   1 F= -.20603876E+03 E0= -.20603876E+03  d E =-.939004-110

Na2HgHN3O10, as DFT relaxed it:
P1; a 5.090, b 6.313, c 12.737, α 86.2, β 82.6, γ 80.1
Na 0.875 0.599 0.132
Na 0.997 0.456 0.836
Na 0.340 0.075 0.113
Na 0.463 0.945 0.813
Hg 0.145 0.255 0.507
Hg 0.683 0.773 0.481
H 0.169 0.641 0.466
H 0.412 0.017 0.365
N 0.788 0.175 0.281
N 0.030 0.878 0.680
N 0.433 0.519 0.975
N 0.300 0.657 0.272
N 0.537 0.359 0.664
N 0.898 0.015 0.969
O 0.584 0.118 0.253
O 0.341 0.620 0.896
O 0.034 0.594 0.520
O 0.560 0.384 0.564
O 0.422 0.550 0.343
O 0.049 0.699 0.283
O 0.900 0.792 0.755
O 0.710 0.402 0.714
O 0.675 0.508 0.986
O 0.282 0.427 0.041
O 0.431 0.725 0.191
O 0.654 0.024 0.960
O 0.342 0.958 0.435
O 0.900 0.005 0.616
O 0.951 0.253 0.215
O 0.826 0.151 0.377
O 0.336 0.283 0.710
O 0.280 0.843 0.668
O 0.047 0.100 0.899
O 0.993 0.921 0.049
Na has 6 O at 2.29–2.47 Å; Hg has 2 or 3 O at 2.05–2.43 Å; H has 1 O at 0.98–0.99 Å; N has 3 O at 1.23–1.27 Å.

The relaxation of Na2HgHN3O10 on the coarser k-mesh, printed by the script:
step   energy/eV  volume/Å³  force/(eV/Å)  pressure/GPa  cycles
   1  -314.65456    406.616        0.2898         0.456      11
   2  -314.66028    398.534        0.3021         1.103      11
   3  -314.68126    399.453        0.1503        -0.096      11
   4  -314.67373    401.377        0.2898        -0.682      11
   5  -314.68782    401.809        0.0789        -0.177      11
   6  -314.69128    400.046         0.099         0.042      11
   7   -314.6931    399.778        0.1074        -0.088      11
   8  -314.69465    400.084         0.082        -0.194      11
   9   -314.6965    400.132        0.0458        -0.094      11
  10  -314.69661    399.901        0.0519        -0.045      11
  11  -314.69772    399.554        0.0426        -0.337       9
  12  -314.68197    395.396         0.249        -0.048      12
  13  -314.69709    398.164        0.0445         0.031      10
  14  -314.69761    398.511        0.0489        -0.042      12
  15  -314.69783    399.253         0.059        -0.087      12
  16  -314.69827    399.513         0.019        -0.091      12

VASP's OSZICAR for Na2HgHN3O10, on the final 5×4×2 k-mesh:
       N       E                     dE             d eps       ncg     rms          rms(c)
DAV:   1    -0.314768094175E+03   -0.31477E+03   -0.49533E+00  8220   0.199E+01    0.260E+00
DAV:   2    -0.314700278876E+03    0.67815E-01   -0.45224E-01  9945   0.557E+00    0.119E+00
DAV:   3    -0.314701943842E+03   -0.16650E-02   -0.75081E-02 10095   0.154E+00    0.557E-01
DAV:   4    -0.314700756863E+03    0.11870E-02   -0.10214E-02  9570   0.770E-01    0.279E-01
DAV:   5    -0.314699907312E+03    0.84955E-03   -0.18117E-03  9675   0.328E-01    0.616E-02
DAV:   6    -0.314699811909E+03    0.95402E-04   -0.39618E-04 10035   0.144E-01    0.382E-02
DAV:   7    -0.314699720198E+03    0.91712E-04   -0.46644E-05  8280   0.734E-02    0.117E-02
DAV:   8    -0.314699714550E+03    0.56473E-05   -0.39840E-05  8100   0.391E-02
   1 F= -.31469971E+03 E0= -.31469971E+03  d E =-.420726E-33

HNO3, as DFT relaxed it:
P21/c; a 7.284, b 8.355, c 7.819, α 90.0, β 122.1, γ 90.0
H 4e 0.024 0.539 0.752
H 4e 0.494 0.800 0.718
N 4e 0.015 0.764 0.736
N 4e 0.485 0.576 0.723
O 4e 0.886 0.760 0.787
O 4e 0.085 0.883 0.699
O 4e 0.096 0.624 0.717
O 4e 0.611 0.583 0.903
O 4e 0.403 0.454 0.623
O 4e 0.421 0.712 0.615
H has 1 O at 1.01 Å; N has 3 O at 1.21–1.35 Å.

The relaxation of HNO3 on the coarser k-mesh, printed by the script:
step   energy/eV  volume/Å³  force/(eV/Å)  pressure/GPa  cycles
   1  -257.00439    499.037        0.1832        -0.962       8
   2  -257.08541    489.117        0.2084        -0.851       9
   3  -257.19338    476.242        0.2327        -0.782       9
   4  -257.28815    464.095        0.2488        -0.676       9
   5  -257.37737    452.259        0.2501        -0.575       9
   6  -257.45804    440.587        0.2327        -0.474       9
   7   -257.5244    429.139        0.2078        -0.366       9
   8  -257.57214    417.956        0.1492        -0.251       9
   9  -257.59486    407.148        0.1347        -0.142       9
  10  -257.58264    397.169        0.1536        -0.052       9
  11  -257.59938    402.447        0.0494        -0.119      10
  12  -257.59777    402.264        0.0715        -0.146       9
  13  -257.60002    402.968        0.0126        -0.202       9

VASP's OSZICAR for HNO3, on the final 4×4×3 k-mesh:
       N       E                     dE             d eps       ncg     rms          rms(c)
DAV:   1    -0.257613244431E+03   -0.25761E+03   -0.40400E+00  6580   0.202E+01    0.192E+00
DAV:   2    -0.257595068671E+03    0.18176E-01   -0.35190E-01  9190   0.439E+00    0.903E-01
DAV:   3    -0.257598011914E+03   -0.29432E-02   -0.31184E-02  8960   0.945E-01    0.457E-01
DAV:   4    -0.257598469465E+03   -0.45755E-03   -0.25136E-03  9180   0.371E-01    0.130E-01
DAV:   5    -0.257598525516E+03   -0.56051E-04   -0.40009E-04  8990   0.125E-01    0.285E-02
DAV:   6    -0.257598532946E+03   -0.74297E-05   -0.79799E-05  8010   0.447E-02
   1 F= -.25759853E+03 E0= -.25759853E+03  d E =-.301066E-18

The lowest states of the two searches for Na2Hg2HN5O16, in the potential:
group  atoms  Å³/atom  meV/atom
P1        26    13.16       0.0
P1        26    12.66       0.0
P1        52    12.33       0.1
P1        26    12.47       0.3
P1        52    13.26       1.4
P1        26    13.13       2.2
P1        52    13.06       2.9
P1        26    12.95       3.9
P1        52    12.70       4.4
P1        26    12.80       4.5
P1        26    13.24       4.5
P1        26    12.22       4.5

The lowest of them:
P1; a 6.366, b 7.034, c 8.550, α 86.8, β 74.8, γ 68.0
Na 0.192 0.930 0.947
Na 0.125 0.522 0.640
Hg 0.458 0.935 0.276
Hg 0.866 0.290 0.358
H 0.227 0.268 0.140
N 0.921 0.817 0.422
N 0.307 0.076 0.617
N 0.773 0.863 0.923
N 0.441 0.542 0.178
N 0.596 0.436 0.687
O 0.399 0.888 0.607
O 0.779 0.964 0.365
O 0.764 0.950 0.053
O 0.419 0.508 0.797
O 0.958 0.819 0.812
O 0.160 0.164 0.172
O 0.272 0.673 0.140
O 0.238 0.178 0.747
O 0.481 0.357 0.174
O 0.797 0.384 0.698
O 0.081 0.845 0.464
O 0.280 0.176 0.487
O 0.561 0.410 0.545
O 0.588 0.599 0.225
O 0.899 0.649 0.438
O 0.606 0.824 0.910
Na has 7 or 8 O at 2.35–2.84 Å; Hg has 2 or 5 O at 2.04–2.44 Å; H has 1 O at 0.97 Å; N has 3 O at 1.22–1.33 Å.

The lowest states of the two searches for Na2HgHN5O15, in the potential:
group  atoms  Å³/atom  meV/atom
P1        24    12.55       0.0
P1        48    12.56       0.9
P1        24    13.07       1.1
P1        24    12.60       2.3
P1        48    12.94       2.7
P1        24    12.86       2.7
P1        24    12.60       4.6
P1        24    12.06       5.4
P1        24    12.03       5.4
P1        24    12.17       5.5
P1        24    12.99       5.6
P1        24    12.59       5.7

The lowest of them:
P1; a 6.345, b 6.978, c 7.318, α 108.1, β 98.6, γ 95.2
Na 0.311 0.914 0.557
Na 0.100 0.031 0.124
Hg 0.668 0.406 0.781
H 0.620 0.731 0.304
N 0.616 0.129 0.998
N 0.955 0.720 0.738
N 0.853 0.025 0.496
N 0.349 0.410 0.446
N 0.376 0.649 0.099
O 0.487 0.173 0.865
O 0.310 0.554 0.929
O 0.966 0.940 0.378
O 0.862 0.700 0.879
O 0.809 0.200 0.032
O 0.411 0.260 0.495
O 0.677 0.929 0.499
O 0.420 0.587 0.559
O 0.538 0.021 0.082
O 0.914 0.589 0.578
O 0.917 0.200 0.612
O 0.226 0.375 0.290
O 0.085 0.878 0.780
O 0.572 0.619 0.173
O 0.283 0.768 0.208
Na has 6 or 7 O at 2.33–2.63 Å; Hg has 4 O at 2.14–2.44 Å; H has 1 O at 1.01 Å; N has 3 O at 1.21–1.35 Å.

The lowest states of the two searches for Na2HgHN3O10, in the potential:
group  atoms  Å³/atom  meV/atom
P1        34    11.96       0.0
P1        34    12.05       1.7
P1        34    11.97       2.3
P1        34    11.92       2.5
P1        34    11.98       2.6
P1        34    11.95       5.7
P1        34    12.18       9.8
P1        34    12.19      10.3
P1        34    11.99      11.4
P1        34    12.15      12.0
P1        34    11.92      12.1
P1        34    12.15      12.3

The lowest of them:
P1; a 5.087, b 6.355, c 12.885, α 86.5, β 82.8, γ 79.9
Na 0.875 0.605 0.132
Na 0.997 0.451 0.836
Na 0.344 0.083 0.117
Na 0.463 0.940 0.815
Hg 0.137 0.249 0.519
Hg 0.690 0.773 0.480
H 0.170 0.619 0.456
H 0.418 0.029 0.373
N 0.791 0.183 0.282
N 0.029 0.869 0.679
N 0.432 0.519 0.974
N 0.301 0.670 0.272
N 0.531 0.351 0.663
N 0.898 0.014 0.968
O 0.580 0.129 0.258
O 0.339 0.616 0.896
O 0.036 0.587 0.514
O 0.563 0.376 0.565
O 0.420 0.567 0.343
O 0.050 0.712 0.281
O 0.894 0.779 0.750
O 0.698 0.391 0.717
O 0.674 0.510 0.985
O 0.282 0.430 0.040
O 0.433 0.731 0.191
O 0.653 0.020 0.961
O 0.354 0.967 0.441
O 0.902 0.001 0.618
O 0.944 0.261 0.213
O 0.843 0.157 0.374
O 0.325 0.278 0.705
O 0.277 0.834 0.669
O 0.040 0.094 0.895
O 0.999 0.928 0.046
Na has 6 O at 2.30–2.54 Å; Hg has 2 or 3 O at 2.02–2.36 Å; H has 1 O at 0.98–0.99 Å; N has 3 O at 1.22–1.27 Å.

The lowest states of the two searches for NaHgHN2O7, in the potential:
group  atoms  Å³/atom  meV/atom
P21       24    11.60       0.0
P21       24    11.69       2.7
P21       24    12.04       8.7
P1        24    12.23      10.0
P1        24    12.23      10.0
P1        24    12.21      12.9
P1        48    12.22      12.9
P1        48    12.30      13.0
P1        24    12.26      13.1
P1        24    11.57      14.1
P1        24    11.91      14.2
P1        24    12.39      15.0

The lowest of them:
P1; a 5.220, b 7.104, c 7.793, α 90.0, β 74.5, γ 90.0
Na 0.964 0.373 0.043
Na 0.036 0.873 0.957
Hg 0.979 0.117 0.509
Hg 0.022 0.617 0.491
H 0.242 0.346 0.288
H 0.758 0.846 0.711
N 0.420 0.290 0.667
N 0.490 0.660 0.947
N 0.581 0.790 0.333
N 0.509 0.160 0.053
O 0.054 0.363 0.358
O 0.715 0.630 0.967
O 0.536 0.264 0.177
O 0.542 0.645 0.431
O 0.459 0.147 0.568
O 0.946 0.863 0.642
O 0.283 0.129 0.033
O 0.464 0.763 0.822
O 0.186 0.352 0.723
O 0.814 0.853 0.277
O 0.392 0.867 0.294
O 0.608 0.367 0.707
O 0.288 0.593 0.052
O 0.711 0.092 0.949
Na has 7 O at 2.31–2.62 Å; Hg has 2 O at 2.07–2.08 Å; H has 1 O at 0.99 Å; N has 3 O at 1.24–1.26 Å.

The lowest states of the two searches for Na3HgHN6O18, in the potential:
group  atoms  Å³/atom  meV/atom
P1        58    12.63       0.0
P1        58    12.53       0.5
P1        58    12.80       3.7
P1        58    13.12       6.0
P1        58    12.62       6.0
P1        58    12.52       7.6
P1        58    13.88      92.3
P1        58    13.81      97.1
P1        58    13.96      99.0
P1        58    13.95      99.7
P1        58    14.63     102.3
P1        58    13.86     107.7

The lowest of them:
P1; a 8.039, b 9.485, c 9.955, α 94.8, β 90.4, γ 104.3
Na 0.283 0.525 0.040
Na 0.118 0.419 0.625
Na 0.261 0.944 0.311
Na 0.566 0.270 0.048
Na 0.829 0.528 0.316
Na 0.803 0.893 0.432
Hg 0.671 0.635 0.708
Hg 0.857 0.967 0.068
H 0.283 0.260 0.305
H 0.326 0.030 0.827
N 0.022 0.177 0.418
N 0.965 0.323 0.156
N 0.120 0.790 0.060
N 0.472 0.600 0.469
N 0.419 0.870 0.772
N 0.296 0.274 0.794
N 0.099 0.719 0.474
N 0.896 0.928 0.768
N 0.789 0.420 0.832
N 0.534 0.236 0.478
N 0.547 0.991 0.181
N 0.637 0.632 0.117
O 0.029 0.715 0.970
O 0.807 0.322 0.899
O 0.035 0.231 0.100
O 0.265 0.224 0.676
O 0.397 0.531 0.560
O 0.294 0.921 0.831
O 0.356 0.204 0.877
O 0.775 0.702 0.175
O 0.645 0.951 0.256
O 0.240 0.795 0.516
O 0.891 0.475 0.748
O 0.976 0.045 0.822
O 0.605 0.021 0.066
O 0.637 0.664 0.493
O 0.529 0.952 0.714
O 0.237 0.753 0.119
O 0.131 0.295 0.405
O 0.392 0.239 0.270
O 0.028 0.601 0.520
O 0.818 0.283 0.206
O 0.788 0.842 0.841
O 0.461 0.110 0.469
O 0.562 0.690 0.037
O 0.511 0.324 0.367
O 0.033 0.063 0.350
O 0.039 0.455 0.166
O 0.102 0.920 0.101
O 0.408 0.612 0.362
O 0.408 0.741 0.784
O 0.269 0.395 0.834
O 0.020 0.761 0.380
O 0.911 0.883 0.649
O 0.652 0.469 0.850
O 0.630 0.311 0.562
O 0.904 0.174 0.498
O 0.573 0.503 0.143
Na has 5 to 7 O at 2.29–2.80 Å; Hg has 4 or 5 O at 2.15–2.57 Å; H has 1 O at 1.00–1.01 Å; N has 2 or 3 O at 1.19–1.34 Å; O–O contacts of 1.41 Å.

The lowest states of the two searches for NaHgHN4O12, in the potential:
group  atoms  Å³/atom  meV/atom
P1        19    12.18       0.0
P1        19    12.48       0.0
P1        38    12.53       0.5
P1        19    12.50       0.5
P1        19    12.58       0.6
P1        38    12.65       1.1
P1        19    12.62       1.3
P1        19    12.60       1.5
P1        19    12.33       1.6
P1        19    12.33       1.6
P1        19    13.06       1.7
P1        19    12.60       2.1

The lowest of them:
P1; a 5.099, b 6.998, c 7.648, α 115.7, β 92.8, γ 106.2
Na 0.870 0.163 0.007
Hg 0.241 0.802 0.366
H 0.418 0.503 0.759
N 0.771 0.572 0.902
N 0.786 0.933 0.575
N 0.063 0.448 0.492
N 0.363 0.061 0.153
O 0.359 0.187 0.082
O 0.624 0.012 0.677
O 0.858 0.722 0.860
O 0.499 0.450 0.845
O 0.032 0.981 0.652
O 0.701 0.802 0.392
O 0.301 0.567 0.595
O 0.895 0.315 0.527
O 0.525 0.953 0.121
O 0.189 0.041 0.267
O 0.993 0.472 0.339
O 0.908 0.515 0.994
Na has 8 O at 2.39–2.77 Å; Hg has 5 O at 2.19–2.55 Å; H has 1 O at 1.01 Å; N has 3 O at 1.21–1.34 Å.
